# Powder patterns and thermal motion: Rb3Li2Tl2Ag2Sb9O27, polymorph S3

DFT here is VASP in r²SCAN+rVV10.

The nominal charges in Rb3Li2Tl2Ag2Sb9O27 are Rb +1, Li +1, Tl +1, Ag +1, Sb +5 and O -2.

Conventional cell of polymorph S3 at 300 K, from DFT's static cell and the learned potential's expansion by zero-point and thermal motion together
| Space group | a (Å) | b | c | α (°) | β | γ |
| --- | --- | --- | --- | --- | --- | --- |
| P1 | 8.139 | 9.099 | 10.204 | 105.4 | 91.3 | 114.5 |

Its highest X-ray peaks from 2θ = 3.1° to 70°, simulated for a wavelength of 1.5406 Å and lines 0.12° wide, each given by the reflection that adds the most at its top, and how far the learned potential's own cell would shift that
| h k l | d (Å) | 2θ (°) | Peak's height (highest = 100) | Shift in 2θ (°) |
| --- | --- | --- | --- | --- |
| 0 0 1 | 9.724 | 9.09 | 40 | 0.06 |
| 1 0 −1 | 6.324 | 13.99 | 31 | 0.03 |
| 2 0 1 | 3.266 | 27.28 | 100 | 0.15 |
| 0 0 3 | 3.241 | 27.50 | 97 | 0.19 |
| 2 0 −2 | 3.162 | 28.20 | 64 | 0.06 |
| 2 0 4 | 1.897 | 47.91 | 27 | 0.38 |

Mean square displacements in S3 at 300 K, in the learned potential (Å²)
| Li | O | Rb | Ag | Sb | Tl |
| --- | --- | --- | --- | --- | --- |
| 0.0109 | 0.0079 | 0.0158 | 0.0228 | 0.0049 | 0.0178 |

Limits and warnings
Texture, absorption, anomalous scattering and diffuse scattering are left out.
With the force constants interpolated between the supercell's own wave vectors, S3 has imaginary modes down to 0.55i THz, which are left out of any sum that meets them. At q = (1/5, 0, 0) in the conventional cell's reciprocal axes, interpolation gives 0.55i THz, and a supercell that holds that wave vector gives 0.54 THz. So that mode is an artefact of the interpolation. False softness tends to overstate the atoms' thermal motion, and makes other values that hang on the lowest modes less sure.
For Ag in S3 45% of the rms force isn't harmonic at 300 K, so that element's motion is rough from there.
No separate long-range electric term is added to the phonons, so the splitting of longitudinal from transverse optical modes is missing at Γ and rough near it.
